# More states and competing phases in DFT: NaB4SbF16

DFT here is VASP in r²SCAN+rVV10.

S14, as DFT relaxed it:
P1; a 4.780, b 10.811, c 11.771, α 113.0, β 91.1, γ 102.1
Na 0.134 0.644 0.113
Na 0.720 0.667 0.635
B 0.785 0.872 0.293
B 0.575 0.563 0.887
B 0.561 0.340 0.079
B 0.340 0.931 0.055
B 0.339 0.904 0.817
B 0.171 0.575 0.391
B 0.946 0.353 0.584
B 0.741 0.945 0.543
Sb 0.469 0.214 0.744
Sb 0.908 0.216 0.260
F 0.803 0.011 0.325
F 0.836 0.194 0.790
F 0.734 0.465 0.096
F 0.737 0.254 0.097
F 0.786 0.650 0.980
F 0.431 0.267 0.952
F 0.516 0.014 0.568
F 0.041 0.836 0.285
F 0.300 0.000 0.769
F 0.666 0.847 0.408
F 0.997 0.033 0.555
F 0.314 0.794 0.005
F 0.348 0.348 0.155
F 0.320 0.523 0.930
F 0.683 0.428 0.828
F 0.240 0.605 0.291
F 0.615 0.898 0.832
F 0.535 0.220 0.313
F 0.902 0.477 0.593
F 0.678 0.266 0.589
F 0.393 0.552 0.450
F 0.037 0.281 0.463
F 0.161 0.979 0.141
F 0.151 0.780 0.755
F 0.579 0.787 0.199
F 0.248 0.969 0.948
F 0.626 0.006 0.095
F 0.733 0.863 0.606
F 0.151 0.363 0.671
F 0.026 0.662 0.471
F 0.946 0.432 0.333
F 0.547 0.606 0.793
Na has 6 or 7 F at 2.26–2.46 Å; B has 4 F at 1.34–1.57 Å; Sb has 2 or 4 F at 1.90–2.28 Å.

The relaxation of S14 on the coarser k-mesh, printed by the script:
step   energy/eV  volume/Å³  force/(eV/Å)  pressure/GPa  cycles
   1  -335.79917    562.473         0.647         1.102      12
   2  -335.83328    551.298        0.6507         1.442       9
   3  -335.89517    546.752        0.2006        -0.297      12
   4   -335.8936    542.782         0.135        -0.105      11
   5  -335.90484    543.395        0.0767         0.141      12
   6  -335.90363    542.795        0.0975         0.065      11
   7  -335.90808    543.454        0.0341         0.015      12
   8   -335.9075    545.196        0.0681        -0.067      15
   9  -335.90946    543.813          0.02         0.044      12

VASP's OSZICAR for S14, on the final 5×3×2 k-mesh:
       N       E                     dE             d eps       ncg     rms          rms(c)
DAV:   1    -0.336104379720E+03   -0.33610E+03   -0.87219E+00 12024   0.222E+01    0.315E+00
DAV:   2    -0.335915161206E+03    0.18922E+00   -0.10482E+00 12040   0.108E+01    0.125E+00
DAV:   3    -0.335911262805E+03    0.38984E-02   -0.21901E-01 12496   0.295E+00    0.734E-01
DAV:   4    -0.335911512434E+03   -0.24963E-03   -0.24330E-02 12528   0.142E+00    0.371E-01
DAV:   5    -0.335909588697E+03    0.19237E-02   -0.68219E-03 11848   0.802E-01    0.957E-02
DAV:   6    -0.335909350277E+03    0.23842E-03   -0.26064E-03 12544   0.425E-01    0.479E-02
DAV:   7    -0.335909085823E+03    0.26445E-03   -0.32935E-04 10352   0.226E-01    0.316E-02
DAV:   8    -0.335909017377E+03    0.68446E-04   -0.27691E-04 11304   0.124E-01    0.335E-02
DAV:   9    -0.335909045729E+03   -0.28352E-04   -0.13832E-04  8848   0.828E-02    0.103E-02
DAV:  10    -0.335909054761E+03   -0.90314E-05   -0.23308E-05  5880   0.547E-02
   1 F= -.33590905E+03 E0= -.33590905E+03  d E =-.102753E-22

S16, as DFT relaxed it:
P1; a 4.735, b 6.248, c 10.024, α 78.9, β 88.1, γ 69.6
Na 0.413 0.625 0.466
B 0.859 0.771 0.663
B 0.078 0.244 0.369
B 0.504 0.173 0.748
B 0.579 0.833 0.132
Sb 0.966 0.322 0.001
F 0.580 0.002 0.651
F 0.193 0.414 0.372
F 0.107 0.830 0.662
F 0.810 0.275 0.430
F 0.820 0.636 0.784
F 0.999 0.275 0.211
F 0.219 0.184 0.792
F 0.706 0.986 0.158
F 0.499 0.379 0.671
F 0.525 0.692 0.244
F 0.292 0.961 0.055
F 0.718 0.081 0.851
F 0.280 0.023 0.400
F 0.823 0.687 0.551
F 0.313 0.412 0.995
F 0.763 0.692 0.042
Na has 7 F at 2.26–2.66 Å; B has 4 F at 1.35–1.59 Å; Sb has 4 F at 1.91–2.29 Å.

The relaxation of S16 on the coarser k-mesh, printed by the script:
step   energy/eV  volume/Å³  force/(eV/Å)  pressure/GPa  cycles
   1   -167.8764    283.237        0.6323         1.087      11
   2  -167.89123    277.609        0.6478         1.389      11
   3  -167.90983    272.787        0.3552        -0.421      12
   4  -167.91955    274.578        0.1981        -0.434      12
   5  -167.91976    276.349        0.1705         0.179      12
   6  -167.93083    275.119        0.0958         0.016      10
   7   -167.9312     273.02         0.139        -0.129      10
   8  -167.93386     273.47        0.0988        -0.123      14
   9  -167.93436    272.701        0.0984        -0.142      10
  10  -167.93575    272.591         0.038        -0.064      10

VASP's OSZICAR for S16, on the final 5×4×3 k-mesh:
       N       E                     dE             d eps       ncg     rms          rms(c)
DAV:   1    -0.167971548040E+03   -0.16797E+03   -0.41115E+00 11240   0.203E+01    0.164E+00
DAV:   2    -0.167939183858E+03    0.32364E-01   -0.43041E-01  9736   0.744E+00    0.928E-01
DAV:   3    -0.167935558746E+03    0.36251E-02   -0.10776E-01 11656   0.295E+00    0.443E-01
DAV:   4    -0.167935066453E+03    0.49229E-03   -0.12748E-02 12392   0.125E+00    0.186E-01
DAV:   5    -0.167934052520E+03    0.10139E-02   -0.27780E-03 11944   0.535E-01    0.592E-02
DAV:   6    -0.167933828574E+03    0.22395E-03   -0.93193E-04 10844   0.321E-01    0.291E-02
DAV:   7    -0.167933611991E+03    0.21658E-03   -0.11569E-04  7640   0.284E-01    0.222E-02
DAV:   8    -0.167933563790E+03    0.48201E-04   -0.35209E-04 11312   0.244E-01    0.136E-02
DAV:   9    -0.167933586771E+03   -0.22981E-04   -0.14131E-04 11032   0.105E-01    0.118E-02
DAV:  10    -0.167933586303E+03    0.46859E-06   -0.37192E-06  5336   0.259E-02
   1 F= -.16793359E+03 E0= -.16793359E+03  d E =-.170047E-38

S19, as DFT relaxed it:
P1; a 6.466, b 8.645, c 10.830, α 112.2, β 105.7, γ 90.9
Na 0.723 0.739 0.338
Na 0.384 0.258 0.344
B 0.552 0.752 0.004
B 0.301 0.292 0.028
B 0.117 0.763 0.622
B 0.877 0.153 0.580
B 0.855 0.309 0.273
B 0.180 0.844 0.239
B 0.330 0.227 0.644
B 0.575 0.662 0.592
Sb 0.979 0.606 0.872
Sb 0.760 0.130 0.914
F 0.001 0.868 0.283
F 0.803 0.459 0.266
F 0.749 0.017 0.473
F 0.094 0.625 0.646
F 0.855 0.302 0.568
F 0.436 0.539 0.474
F 0.415 0.204 0.536
F 0.721 0.747 0.557
F 0.876 0.163 0.711
F 0.467 0.779 0.672
F 0.254 0.976 0.215
F 0.050 0.319 0.365
F 0.278 0.404 0.966
F 0.631 0.911 0.027
F 0.671 0.631 0.925
F 0.120 0.157 0.957
F 0.333 0.713 0.915
F 0.487 0.205 0.006
F 0.564 0.727 0.123
F 0.322 0.360 0.167
F 0.296 0.386 0.711
F 0.694 0.581 0.677
F 0.447 0.156 0.734
F 0.087 0.747 0.492
F 0.111 0.115 0.574
F 0.138 0.911 0.723
F 0.338 0.783 0.313
F 0.689 0.216 0.280
F 0.894 0.202 0.128
F 0.093 0.693 0.090
F 0.813 0.366 0.959
F 0.961 0.837 0.903
Na has 6 or 7 F at 2.24–2.48 Å; B has 3 or 4 F at 1.31–1.59 Å; Sb has 3 or 4 F at 1.91–2.24 Å.

The relaxation of S19 on the coarser k-mesh, printed by the script:
step   energy/eV  volume/Å³  force/(eV/Å)  pressure/GPa  cycles
   1   -335.8127    555.214        0.7192         1.071      11
   2  -335.84103    544.181        0.7306          1.39      12
   3   -335.8845    530.832        0.2179          -0.1      13
   4  -335.90046    537.293        0.2222        -0.308      13
   5   -335.9135    541.328        0.0922        -0.079      12
   6   -335.9209    537.202        0.1309         0.051      11
   7  -335.92439    535.577        0.0775        -0.032      11
   8   -335.9258    535.833        0.0814        -0.046      13
   9  -335.92632    537.695        0.0589        -0.257      10
  10    -335.928    534.462        0.0468         0.041      11
  11   -335.9292    534.735        0.0872        -0.105      12
  12  -335.92863    533.568        0.0804        -0.065      11
  13  -335.93045    534.002        0.0485         0.027      12
  14   -335.9298    535.532         0.056         -0.05      12
  15  -335.93054    534.621        0.0404        -0.089      13

VASP's OSZICAR for S19, on the final 4×3×3 k-mesh:
       N       E                     dE             d eps       ncg     rms          rms(c)
DAV:   1    -0.336107023603E+03   -0.33611E+03   -0.86080E+00 14184   0.219E+01    0.301E+00
DAV:   2    -0.335937286291E+03    0.16974E+00   -0.90966E-01 14280   0.970E+00    0.125E+00
DAV:   3    -0.335933527189E+03    0.37591E-02   -0.20342E-01 14496   0.285E+00    0.715E-01
DAV:   4    -0.335933999496E+03   -0.47231E-03   -0.24522E-02 14880   0.148E+00    0.353E-01
DAV:   5    -0.335932472914E+03    0.15266E-02   -0.65377E-03 14184   0.763E-01    0.932E-02
DAV:   6    -0.335932227289E+03    0.24562E-03   -0.20814E-03 14896   0.380E-01    0.454E-02
DAV:   7    -0.335932014047E+03    0.21324E-03   -0.24138E-04 11840   0.202E-01    0.274E-02
DAV:   8    -0.335931956850E+03    0.57197E-04   -0.20957E-04 10536   0.117E-01    0.319E-02
DAV:   9    -0.335931980450E+03   -0.23600E-04   -0.18044E-04 11152   0.102E-01    0.107E-02
DAV:  10    -0.335931986842E+03   -0.63923E-05   -0.27124E-05  6952   0.561E-02
   1 F= -.33593199E+03 E0= -.33593199E+03  d E =-.195382E-27

S20, as DFT relaxed it:
P1; a 4.857, b 10.758, c 11.623, α 68.0, β 89.4, γ 77.0
Na 0.732 0.649 0.895
Na 0.124 0.650 0.389
B 0.147 0.881 0.708
B 0.267 0.562 0.126
B 0.263 0.333 0.931
B 0.448 0.933 0.953
B 0.682 0.928 0.172
B 0.665 0.571 0.625
B 0.874 0.352 0.423
B 0.075 0.945 0.456
Sb 0.365 0.212 0.264
Sb 0.912 0.213 0.748
F 0.984 0.015 0.673
F 0.006 0.193 0.218
F 0.084 0.453 0.925
F 0.098 0.244 0.912
F 0.047 0.649 0.044
F 0.405 0.257 0.055
F 0.296 0.011 0.442
F 0.040 0.785 0.796
F 0.535 0.990 0.248
F 0.119 0.844 0.590
F 0.818 0.033 0.442
F 0.500 0.795 0.985
F 0.466 0.350 0.848
F 0.507 0.523 0.071
F 0.163 0.427 0.186
F 0.593 0.608 0.724
F 0.878 0.991 0.111
F 0.278 0.215 0.690
F 0.910 0.479 0.411
F 0.144 0.265 0.421
F 0.442 0.548 0.569
F 0.777 0.286 0.544
F 0.645 0.994 0.887
F 0.763 0.788 0.231
F 0.427 0.870 0.728
F 0.435 0.957 0.073
F 0.173 0.998 0.895
F 0.100 0.864 0.388
F 0.682 0.356 0.337
F 0.803 0.658 0.540
F 0.883 0.432 0.680
F 0.315 0.602 0.221
Na has 6 or 7 F at 2.25–2.57 Å; B has 4 F at 1.34–1.58 Å; Sb has 2 or 4 F at 1.90–2.28 Å.

The relaxation of S20 on the coarser k-mesh, printed by the script:
step   energy/eV  volume/Å³  force/(eV/Å)  pressure/GPa  cycles
   1  -335.79777     560.99        0.6175         1.107      12
   2  -335.83073    549.844         0.625         1.418      13
   3  -335.87599    539.913        0.2977        -0.247      13
   4  -335.88436    545.373        0.2011        -0.238      13
   5  -335.89091    548.027        0.1133         0.129      13
   6  -335.89871    545.558         0.071         0.085      12
   7   -335.9001    544.138         0.059        -0.102      12
   8  -335.90246     545.59        0.0288         0.109      14
   9  -335.89806    548.167        0.0721        -0.206      16
  10   -335.9028    547.036         0.024        -0.095      14

VASP's OSZICAR for S20, on the final 5×3×2 k-mesh:
       N       E                     dE             d eps       ncg     rms          rms(c)
DAV:   1    -0.336083786349E+03   -0.33608E+03   -0.87104E+00 11984   0.216E+01    0.304E+00
DAV:   2    -0.335909667307E+03    0.17412E+00   -0.92792E-01 12128   0.971E+00    0.124E+00
DAV:   3    -0.335906918654E+03    0.27487E-02   -0.19970E-01 12384   0.276E+00    0.725E-01
DAV:   4    -0.335907441710E+03   -0.52306E-03   -0.22079E-02 12536   0.135E+00    0.368E-01
DAV:   5    -0.335905828670E+03    0.16130E-02   -0.59812E-03 11912   0.727E-01    0.911E-02
DAV:   6    -0.335905591429E+03    0.23724E-03   -0.20891E-03 12544   0.368E-01    0.439E-02
DAV:   7    -0.335905335831E+03    0.25560E-03   -0.21475E-04  9312   0.189E-01    0.264E-02
DAV:   8    -0.335905257182E+03    0.78648E-04   -0.30378E-04 11080   0.118E-01    0.311E-02
DAV:   9    -0.335905280231E+03   -0.23049E-04   -0.12069E-04  8520   0.802E-02    0.905E-03
DAV:  10    -0.335905286677E+03   -0.64461E-05   -0.20661E-05  5792   0.563E-02
   1 F= -.33590529E+03 E0= -.33590529E+03  d E =-.336345E-27

S21, as DFT relaxed it:
P1; a 6.471, b 8.635, c 10.806, α 112.1, β 105.8, γ 91.2
Na 0.725 0.738 0.339
Na 0.382 0.259 0.344
B 0.553 0.751 0.005
B 0.301 0.291 0.028
B 0.121 0.764 0.624
B 0.878 0.151 0.582
B 0.856 0.309 0.275
B 0.181 0.844 0.240
B 0.333 0.226 0.643
B 0.577 0.662 0.592
Sb 0.978 0.605 0.872
Sb 0.760 0.129 0.916
F 0.002 0.868 0.284
F 0.806 0.460 0.269
F 0.876 0.155 0.711
F 0.095 0.625 0.647
F 0.750 0.017 0.472
F 0.437 0.541 0.472
F 0.414 0.201 0.534
F 0.725 0.748 0.559
F 0.858 0.302 0.573
F 0.470 0.779 0.673
F 0.254 0.975 0.214
F 0.050 0.319 0.368
F 0.277 0.402 0.965
F 0.635 0.910 0.030
F 0.671 0.629 0.925
F 0.120 0.156 0.959
F 0.334 0.713 0.917
F 0.487 0.204 0.007
F 0.565 0.723 0.123
F 0.325 0.362 0.168
F 0.301 0.386 0.711
F 0.693 0.578 0.676
F 0.451 0.157 0.734
F 0.089 0.750 0.495
F 0.112 0.114 0.576
F 0.145 0.912 0.727
F 0.340 0.785 0.314
F 0.689 0.217 0.282
F 0.894 0.203 0.131
F 0.094 0.692 0.091
F 0.815 0.364 0.959
F 0.961 0.836 0.902
Na has 6 or 7 F at 2.23–2.49 Å; B has 3 or 4 F at 1.31–1.59 Å; Sb has 3 or 4 F at 1.91–2.24 Å.

The relaxation of S21 on the coarser k-mesh, printed by the script:
step   energy/eV  volume/Å³  force/(eV/Å)  pressure/GPa  cycles
   1  -335.80836    555.317        0.7122         1.074      11
   2  -335.83684    544.283         0.712         1.397      11
   3  -335.89521    533.212        0.2049        -0.127      13
   4   -335.9033     535.57        0.1972        -0.312      13
   5  -335.91795    537.966        0.1315         0.008      11
   6   -335.9225    535.872        0.1005         0.045      12
   7  -335.92828    534.299         0.137        -0.088      11
   8  -335.92873    534.267        0.0694         0.014      15
   9   -335.9286    535.308        0.0749        -0.143      19
  10  -335.93034    534.444        0.0608        -0.089      12
  11  -335.93115    533.001         0.027        -0.021      12

VASP's OSZICAR for S21, on the final 4×3×3 k-mesh:
       N       E                     dE             d eps       ncg     rms          rms(c)
DAV:   1    -0.336108263824E+03   -0.33611E+03   -0.85845E+00 14176   0.219E+01    0.302E+00
DAV:   2    -0.335938228194E+03    0.17004E+00   -0.92086E-01 14280   0.976E+00    0.125E+00
DAV:   3    -0.335934245169E+03    0.39830E-02   -0.20194E-01 14576   0.284E+00    0.719E-01
DAV:   4    -0.335934688761E+03   -0.44359E-03   -0.24763E-02 14880   0.150E+00    0.355E-01
DAV:   5    -0.335933119608E+03    0.15692E-02   -0.66239E-03 14176   0.773E-01    0.932E-02
DAV:   6    -0.335932882901E+03    0.23671E-03   -0.21143E-03 14880   0.379E-01    0.468E-02
DAV:   7    -0.335932670762E+03    0.21214E-03   -0.26246E-04 12384   0.202E-01    0.276E-02
DAV:   8    -0.335932610837E+03    0.59925E-04   -0.17381E-04 10232   0.116E-01    0.324E-02
DAV:   9    -0.335932632840E+03   -0.22002E-04   -0.19341E-04 11408   0.103E-01    0.121E-02
DAV:  10    -0.335932640443E+03   -0.76032E-05   -0.22080E-05  6528   0.555E-02
   1 F= -.33593264E+03 E0= -.33593264E+03  d E =-.366545E-26

S22, as DFT relaxed it:
P1; a 6.480, b 8.640, c 10.768, α 111.9, β 105.7, γ 91.7
Na 0.725 0.746 0.337
Na 0.377 0.267 0.338
B 0.554 0.756 0.002
B 0.300 0.297 0.023
B 0.127 0.772 0.624
B 0.880 0.155 0.580
B 0.855 0.320 0.274
B 0.182 0.851 0.236
B 0.335 0.232 0.638
B 0.580 0.669 0.589
Sb 0.979 0.611 0.869
Sb 0.759 0.134 0.913
F 0.254 0.983 0.209
F 0.808 0.470 0.266
F 0.875 0.148 0.707
F 0.096 0.632 0.644
F 0.751 0.025 0.466
F 0.439 0.550 0.468
F 0.413 0.202 0.527
F 0.728 0.757 0.557
F 0.861 0.310 0.580
F 0.474 0.784 0.671
F 0.002 0.874 0.279
F 0.049 0.330 0.368
F 0.274 0.403 0.955
F 0.336 0.718 0.913
F 0.672 0.636 0.922
F 0.119 0.162 0.959
F 0.564 0.726 0.119
F 0.485 0.211 0.004
F 0.637 0.916 0.029
F 0.325 0.373 0.164
F 0.307 0.392 0.704
F 0.695 0.583 0.671
F 0.453 0.164 0.730
F 0.094 0.761 0.494
F 0.113 0.121 0.574
F 0.155 0.919 0.728
F 0.341 0.795 0.313
F 0.687 0.229 0.282
F 0.892 0.212 0.130
F 0.097 0.698 0.088
F 0.815 0.369 0.954
F 0.962 0.842 0.899
Na has 6 or 7 F at 2.22–2.50 Å; B has 3 or 4 F at 1.31–1.58 Å; Sb has 3 or 4 F at 1.91–2.25 Å.

The relaxation of S22 on the coarser k-mesh, printed by the script:
step   energy/eV  volume/Å³  force/(eV/Å)  pressure/GPa  cycles
   1  -335.78764    558.807        0.6994         1.073      11
   2   -335.8157    547.702        0.7057         1.375      12
   3  -335.85758    535.539         0.245         0.039      15
   4  -335.87503    541.802        0.1972         -0.39      13
   5  -335.89144    543.466        0.1359        -0.044      12
   6  -335.89915    539.733        0.1196         0.063      11
   7  -335.90305    538.763        0.1594        -0.096      11
   8  -335.90724    538.098         0.107        -0.128      11
   9  -335.91185    537.893        0.0558        -0.109      13
  10   -335.9146     535.11        0.1172        -0.139      11
  11  -335.91831    533.519        0.1646         -0.06      12
  12  -335.91491    532.778        0.2729         0.021      12
  13  -335.91954    533.926        0.0748         -0.04      12
  14  -335.92068    534.779        0.1269        -0.331      10
  15   -335.8597    527.509        0.5577         0.282      11
  16  -335.91929    531.821        0.1529         0.205      12
  17  -335.92131    531.103         0.129        -0.085      12
  18  -335.92314    532.191        0.0592        -0.407      10
  19  -335.89954    530.529        0.2626          0.41      12
  20   -335.9221    531.131        0.1139         0.116      10
  21  -335.92371    530.367        0.0764         0.144      14
  22  -335.91866    529.053        0.2512        -0.196      11
  23  -335.92557     530.02        0.0661         0.054      11
  24  -335.92593    530.293        0.1793        -0.137      12
  25  -335.92735    530.631        0.0452         0.157      12
  26  -335.90993     533.42        0.3613        -0.485      11
  27  -335.92733    531.692        0.0798        -0.092      11
  28  -335.92683    532.262         0.249        -0.162      12
  29  -335.92879    532.256        0.1144        -0.152      12
  30   -335.9287    532.056        0.1114           0.1      13
  31  -335.93027    532.605        0.0374        -0.006      12

VASP's OSZICAR for S22, on the final 4×3×3 k-mesh:
       N       E                     dE             d eps       ncg     rms          rms(c)
DAV:   1    -0.336105227169E+03   -0.33611E+03   -0.85743E+00 14184   0.218E+01    0.300E+00
DAV:   2    -0.335936970473E+03    0.16826E+00   -0.90051E-01 14208   0.962E+00    0.125E+00
DAV:   3    -0.335933501335E+03    0.34691E-02   -0.20581E-01 14544   0.283E+00    0.714E-01
DAV:   4    -0.335933986729E+03   -0.48539E-03   -0.24984E-02 14896   0.150E+00    0.351E-01
DAV:   5    -0.335932420251E+03    0.15665E-02   -0.67698E-03 14200   0.768E-01    0.936E-02
DAV:   6    -0.335932182379E+03    0.23787E-03   -0.20840E-03 14896   0.378E-01    0.459E-02
DAV:   7    -0.335931974390E+03    0.20799E-03   -0.27069E-04 12328   0.204E-01    0.288E-02
DAV:   8    -0.335931915510E+03    0.58880E-04   -0.17110E-04 10344   0.113E-01    0.316E-02
DAV:   9    -0.335931938149E+03   -0.22639E-04   -0.18030E-04 11256   0.993E-02    0.114E-02
DAV:  10    -0.335931945469E+03   -0.73197E-05   -0.22019E-05  6728   0.560E-02
   1 F= -.33593195E+03 E0= -.33593195E+03  d E =-.101010E-15

S25, as DFT relaxed it:
P1; a 6.489, b 8.603, c 10.789, α 112.3, β 105.0, γ 90.2
Na 0.762 0.765 0.350
Na 0.401 0.257 0.318
B 0.587 0.764 0.014
B 0.326 0.297 0.010
B 0.206 0.767 0.629
B 0.877 0.162 0.600
B 0.887 0.331 0.264
B 0.206 0.849 0.240
B 0.478 0.263 0.638
B 0.592 0.650 0.575
Sb 0.032 0.629 0.879
Sb 0.796 0.125 0.904
F 0.280 0.976 0.211
F 0.828 0.479 0.252
F 0.900 0.084 0.697
F 0.082 0.667 0.665
F 0.773 0.051 0.468
F 0.350 0.640 0.556
F 0.434 0.420 0.701
F 0.645 0.779 0.540
F 0.731 0.297 0.645
F 0.340 0.891 0.741
F 0.017 0.869 0.271
F 0.083 0.350 0.357
F 0.294 0.401 0.940
F 0.373 0.704 0.914
F 0.728 0.653 0.950
F 0.158 0.157 0.945
F 0.142 0.688 0.089
F 0.520 0.219 0.996
F 0.640 0.925 0.031
F 0.340 0.374 0.149
F 0.061 0.248 0.616
F 0.688 0.683 0.713
F 0.491 0.162 0.712
F 0.618 0.494 0.485
F 0.385 0.183 0.500
F 0.087 0.813 0.528
F 0.356 0.792 0.320
F 0.730 0.240 0.278
F 0.928 0.217 0.122
F 0.585 0.744 0.133
F 0.846 0.356 0.932
F 0.022 0.867 0.932
Na has 6 or 7 F at 2.26–2.59 Å; B has 3 or 4 F at 1.33–1.57 Å; Sb has 4 F at 1.91–2.28 Å.

The relaxation of S25 on the coarser k-mesh, printed by the script:
step   energy/eV  volume/Å³  force/(eV/Å)  pressure/GPa  cycles
   1  -335.82436    551.762        0.7299         1.132      11
   2  -335.85558    540.795        0.7418         1.421      12
   3  -335.91574    529.535        0.2432         0.133      12
   4  -335.91051    534.552        0.2244        -0.381      12
   5  -335.92916     536.17        0.0578        -0.056      12
   6  -335.93114    533.771        0.1119         0.107      13
   7  -335.93841     532.73        0.1029        -0.023      12
   8  -335.93747    533.691        0.0872         -0.03      14
   9  -335.93932    534.812        0.0343        -0.115      12

VASP's OSZICAR for S25, on the final 4×3×3 k-mesh:
       N       E                     dE             d eps       ncg     rms          rms(c)
DAV:   1    -0.336135166101E+03   -0.33614E+03   -0.85873E+00 14192   0.222E+01    0.314E+00
DAV:   2    -0.335945158464E+03    0.19001E+00   -0.98634E-01 14240   0.105E+01    0.125E+00
DAV:   3    -0.335941932542E+03    0.32259E-02   -0.21645E-01 14856   0.302E+00    0.727E-01
DAV:   4    -0.335942561985E+03   -0.62944E-03   -0.25397E-02 14840   0.152E+00    0.362E-01
DAV:   5    -0.335941090975E+03    0.14710E-02   -0.70868E-03 14256   0.832E-01    0.970E-02
DAV:   6    -0.335940843458E+03    0.24752E-03   -0.21067E-03 14896   0.392E-01    0.501E-02
DAV:   7    -0.335940637001E+03    0.20646E-03   -0.21743E-04 11384   0.190E-01    0.219E-02
DAV:   8    -0.335940565922E+03    0.71080E-04   -0.20400E-04 10280   0.124E-01    0.306E-02
DAV:   9    -0.335940589727E+03   -0.23805E-04   -0.19634E-04 11320   0.103E-01    0.107E-02
DAV:  10    -0.335940596102E+03   -0.63748E-05   -0.28193E-05  6656   0.628E-02
   1 F= -.33594060E+03 E0= -.33594060E+03  d E =-.128895E-21

S27, as DFT relaxed it:
P1; a 4.674, b 9.606, c 12.153, α 80.4, β 89.8, γ 89.8
Na 0.620 0.282 0.215
Na 0.130 0.280 0.730
B 0.750 0.650 0.408
B 0.198 0.242 0.028
B 0.092 0.539 0.247
B 0.044 0.033 0.311
B 0.276 0.659 0.913
B 0.694 0.307 0.515
B 0.613 0.534 0.762
B 0.579 0.036 0.812
Sb 0.416 0.887 0.102
Sb 0.947 0.903 0.609
F 0.896 0.701 0.490
F 0.170 0.675 0.194
F 0.318 0.450 0.267
F 0.173 0.927 0.256
F 0.043 0.901 0.039
F 0.371 0.111 0.088
F 0.743 0.286 0.412
F 0.924 0.221 0.067
F 0.673 0.749 0.320
F 0.334 0.350 0.066
F 0.057 0.975 0.427
F 0.763 0.052 0.278
F 0.541 0.557 0.447
F 0.868 0.488 0.195
F 0.989 0.557 0.362
F 0.194 0.157 0.292
F 0.457 0.710 0.993
F 0.692 0.668 0.716
F 0.837 0.445 0.792
F 0.745 0.929 0.773
F 0.558 0.917 0.559
F 0.935 0.108 0.595
F 0.229 0.241 0.917
F 0.884 0.374 0.567
F 0.232 0.760 0.823
F 0.448 0.268 0.563
F 0.545 0.986 0.930
F 0.317 0.049 0.761
F 0.043 0.596 0.962
F 0.406 0.479 0.703
F 0.466 0.545 0.876
F 0.724 0.161 0.797
Na has 8 F at 2.26–2.71 Å; B has 3 or 4 F at 1.32–1.59 Å; Sb has 3 or 4 F at 1.90–2.26 Å.

The relaxation of S27 on the coarser k-mesh, printed by the script:
step   energy/eV  volume/Å³  force/(eV/Å)  pressure/GPa  cycles
   1  -335.78922    558.384        0.7329          1.04      11
   2  -335.81928    547.285        0.7556         1.405      11
   3  -335.87183    535.803        0.2425        -0.117      11
   4  -335.88838    537.933        0.1694        -0.209      13
   5  -335.89222    540.103        0.1613         0.148      14
   6  -335.90139    540.116        0.0606         0.088      16
   7  -335.89953    537.497        0.0895         0.016      10
   8   -335.9014    538.339        0.0346        -0.035      13
   9  -335.89913    536.605        0.0809         0.015      11
  10  -335.90214    537.965        0.0185         0.037      13

VASP's OSZICAR for S27, on the final 5×3×2 k-mesh:
       N       E                     dE             d eps       ncg     rms          rms(c)
DAV:   1    -0.336070513243E+03   -0.33607E+03   -0.84670E+00 11944   0.218E+01    0.297E+00
DAV:   2    -0.335905534770E+03    0.16498E+00   -0.84449E-01 11984   0.928E+00    0.124E+00
DAV:   3    -0.335903904185E+03    0.16306E-02   -0.20616E-01 12288   0.271E+00    0.717E-01
DAV:   4    -0.335904527877E+03   -0.62369E-03   -0.20833E-02 12544   0.133E+00    0.372E-01
DAV:   5    -0.335903498295E+03    0.10296E-02   -0.54277E-03 11872   0.668E-01    0.883E-02
DAV:   6    -0.335903304259E+03    0.19404E-03   -0.16636E-03 12544   0.326E-01    0.455E-02
DAV:   7    -0.335903136114E+03    0.16814E-03   -0.16677E-04  9232   0.157E-01    0.209E-02
DAV:   8    -0.335903052282E+03    0.83832E-04   -0.15756E-04  9088   0.108E-01    0.251E-02
DAV:   9    -0.335903071046E+03   -0.18764E-04   -0.15740E-04  9576   0.889E-02    0.102E-02
DAV:  10    -0.335903073103E+03   -0.20570E-05   -0.25712E-05  5760   0.587E-02
   1 F= -.33590307E+03 E0= -.33590307E+03  d E =-.130962E-35

S28, as DFT relaxed it:
P1; a 4.648, b 10.808, c 11.754, α 67.2, β 89.9, γ 78.4
Na 0.724 0.676 0.873
Na 0.160 0.653 0.381
B 0.173 0.888 0.701
B 0.251 0.572 0.118
B 0.249 0.346 0.930
B 0.486 0.959 0.957
B 0.625 0.877 0.207
B 0.685 0.568 0.621
B 0.893 0.350 0.424
B 0.033 0.921 0.461
Sb 0.341 0.212 0.255
Sb 0.915 0.215 0.757
F 0.000 0.012 0.695
F 0.956 0.210 0.199
F 0.070 0.466 0.922
F 0.070 0.255 0.919
F 0.998 0.651 0.048
F 0.406 0.274 0.052
F 0.150 0.037 0.436
F 0.155 0.779 0.808
F 0.430 0.993 0.204
F 0.018 0.859 0.602
F 0.750 0.954 0.412
F 0.627 0.890 0.891
F 0.452 0.362 0.844
F 0.486 0.556 0.051
F 0.179 0.424 0.178
F 0.601 0.611 0.714
F 0.907 0.890 0.191
F 0.311 0.206 0.710
F 0.921 0.479 0.408
F 0.176 0.272 0.415
F 0.464 0.536 0.568
F 0.810 0.280 0.547
F 0.604 0.065 0.956
F 0.601 0.757 0.299
F 0.452 0.895 0.671
F 0.508 0.858 0.088
F 0.182 0.002 0.921
F 0.216 0.823 0.435
F 0.691 0.349 0.340
F 0.843 0.649 0.539
F 0.910 0.428 0.686
F 0.310 0.602 0.216
Na has 7 or 8 F at 2.23–2.70 Å; B has 4 F at 1.35–1.60 Å; Sb has 3 F at 1.91–2.26 Å.

The relaxation of S28 on the coarser k-mesh, printed by the script:
step   energy/eV  volume/Å³  force/(eV/Å)  pressure/GPa  cycles
   1  -335.82332    551.241        0.6507         1.144      12
   2  -335.86183    540.289        0.6388         1.404      14
   3  -335.92723    528.256        0.3281         0.203      12
   4  -335.93855    530.302        0.1769        -0.105      13
   5  -335.94304    533.393        0.0991        -0.123      13
   6  -335.95305    530.394        0.1301        -0.052      13
   7  -335.95221    527.993        0.1342        -0.026      11
   8  -335.95611    529.089        0.0641         0.431      17
   9  -335.91374    533.906        0.3745        -0.464      12
  10  -335.95449    530.955        0.0596        -0.135      11
  11  -335.95507    531.333        0.0346        -0.157      13

VASP's OSZICAR for S28, on the final 5×3×2 k-mesh:
       N       E                     dE             d eps       ncg     rms          rms(c)
DAV:   1    -0.336130650986E+03   -0.33613E+03   -0.85273E+00 12080   0.219E+01    0.308E+00
DAV:   2    -0.335957065289E+03    0.17359E+00   -0.10078E+00 11824   0.105E+01    0.125E+00
DAV:   3    -0.335954613503E+03    0.24518E-02   -0.21320E-01 12456   0.290E+00    0.731E-01
DAV:   4    -0.335955147025E+03   -0.53352E-03   -0.24605E-02 12544   0.147E+00    0.362E-01
DAV:   5    -0.335953158740E+03    0.19883E-02   -0.70012E-03 11912   0.819E-01    0.972E-02
DAV:   6    -0.335952970372E+03    0.18837E-03   -0.26623E-03 12544   0.429E-01    0.499E-02
DAV:   7    -0.335952696376E+03    0.27400E-03   -0.33303E-04 10416   0.233E-01    0.315E-02
DAV:   8    -0.335952615162E+03    0.81214E-04   -0.22977E-04 10552   0.126E-01    0.347E-02
DAV:   9    -0.335952641859E+03   -0.26697E-04   -0.17569E-04  9520   0.895E-02    0.120E-02
DAV:  10    -0.335952655629E+03   -0.13770E-04   -0.25386E-05  5840   0.573E-02    0.596E-03
DAV:  11    -0.335952662756E+03   -0.71262E-05   -0.69745E-06  5024   0.532E-02
   1 F= -.33595266E+03 E0= -.33595266E+03  d E =-.109491E-19

S834, as DFT relaxed it:
P1; a 5.038, b 6.155, c 9.404, α 108.9, β 90.9, γ 111.1
Na 0.081 0.524 0.000
B 0.595 0.827 0.329
B 0.275 0.154 0.163
B 0.661 0.852 0.844
B 0.289 0.202 0.723
Sb 0.776 0.491 0.524
F 0.393 0.336 0.411
F 0.116 0.290 0.666
F 0.751 0.089 0.369
F 0.108 0.273 0.153
F 0.352 0.778 0.394
F 0.156 0.930 0.171
F 0.548 0.714 0.174
F 0.546 0.240 0.143
F 0.399 0.782 0.892
F 0.367 0.315 0.878
F 0.783 0.100 0.869
F 0.569 0.273 0.658
F 0.844 0.759 0.889
F 0.183 0.947 0.678
F 0.595 0.723 0.667
F 0.793 0.743 0.392
Na has 7 F at 2.32–2.60 Å; B has 3 or 4 F at 1.31–1.56 Å; Sb has 4 F at 1.93–2.25 Å.

The relaxation of S834 on the coarser k-mesh, printed by the script:
step   energy/eV  volume/Å³  force/(eV/Å)  pressure/GPa  cycles
   1  -167.83051    264.692        0.7007         0.986      10
   2   -167.8456    259.432        0.7224         1.458      10
   3  -167.88332    254.257        0.1379        -0.006      12
   4  -167.88136    254.659        0.0946        -0.191      12
   5  -167.88769    255.049         0.062        -0.012      12
   6  -167.88647    254.842        0.0838        -0.041      12
   7  -167.88891    254.471        0.0161          0.03      10

VASP's OSZICAR for S834, on the final 5×4×3 k-mesh:
       N       E                     dE             d eps       ncg     rms          rms(c)
DAV:   1    -0.167916359189E+03   -0.16792E+03   -0.38959E+00 10512   0.203E+01    0.157E+00
DAV:   2    -0.167893071642E+03    0.23288E-01   -0.35430E-01 11200   0.565E+00    0.951E-01
DAV:   3    -0.167890882536E+03    0.21891E-02   -0.99628E-02 11520   0.256E+00    0.446E-01
DAV:   4    -0.167889612900E+03    0.12696E-02   -0.12479E-02 12088   0.123E+00    0.246E-01
DAV:   5    -0.167889297609E+03    0.31529E-03   -0.17834E-03 11560   0.523E-01    0.460E-02
DAV:   6    -0.167889247361E+03    0.50249E-04   -0.33687E-04 11868   0.181E-01    0.314E-02
DAV:   7    -0.167889214607E+03    0.32753E-04   -0.14172E-04 11208   0.128E-01    0.194E-02
DAV:   8    -0.167889186883E+03    0.27724E-04   -0.39872E-05  8584   0.997E-02    0.811E-03
DAV:   9    -0.167889182829E+03    0.40541E-05   -0.76869E-06  5660   0.492E-02
   1 F= -.16788918E+03 E0= -.16788918E+03  d E =-.680052E-17

S2252, as DFT relaxed it:
P1; a 6.366, b 6.411, c 6.954, α 80.6, β 87.7, γ 65.1
Na 0.575 0.452 0.508
B 0.857 0.840 0.524
B 0.164 0.219 0.429
B 0.625 0.664 0.005
B 0.366 0.298 0.008
Sb 0.066 0.938 0.922
F 0.447 0.313 0.822
F 0.522 0.657 0.181
F 0.702 0.056 0.556
F 0.305 0.997 0.442
F 0.049 0.767 0.688
F 0.959 0.301 0.339
F 0.761 0.459 0.952
F 0.192 0.517 0.040
F 0.968 0.838 0.354
F 0.025 0.182 0.699
F 0.248 0.143 0.030
F 0.714 0.827 0.973
F 0.408 0.774 0.851
F 0.535 0.213 0.151
F 0.769 0.676 0.562
F 0.244 0.370 0.465
Na has 6 F at 2.28–2.54 Å; B has 3 or 4 F at 1.32–1.57 Å; Sb has 4 F at 1.95–2.30 Å.

The relaxation of S2252 on the coarser k-mesh, printed by the script:
step   energy/eV  volume/Å³  force/(eV/Å)  pressure/GPa  cycles
   1  -167.62336    264.863        0.7032         0.988       9
   2  -167.63817    259.598        0.7172          1.43       9
   3  -167.67371    254.402        0.1486         0.058      11
   4  -167.67071    253.959        0.2147         -0.39      11
   5  -167.68278    254.401        0.0599         0.033      11
   6  -167.68344    254.294        0.0983        -0.141      10
   7  -167.68783    253.906        0.0408         -0.05      10

VASP's OSZICAR for S2252, on the final 4×4×4 k-mesh:
       N       E                     dE             d eps       ncg     rms          rms(c)
DAV:   1    -0.167731743171E+03   -0.16773E+03   -0.40291E+00 12536   0.203E+01    0.166E+00
DAV:   2    -0.167689495862E+03    0.42247E-01   -0.24591E-01 12980   0.492E+00    0.927E-01
DAV:   3    -0.167689087996E+03    0.40787E-03   -0.80246E-02 13312   0.196E+00    0.430E-01
DAV:   4    -0.167689205635E+03   -0.11764E-03   -0.11197E-02 13772   0.124E+00    0.198E-01
DAV:   5    -0.167688930585E+03    0.27505E-03   -0.13668E-03 13200   0.332E-01    0.316E-02
DAV:   6    -0.167688932281E+03   -0.16962E-05   -0.20747E-04 14088   0.159E-01    0.188E-02
DAV:   7    -0.167688922077E+03    0.10204E-04   -0.10356E-05  6284   0.403E-02    0.734E-03
DAV:   8    -0.167688917042E+03    0.50355E-05   -0.50345E-06  6440   0.371E-02
   1 F= -.16768892E+03 E0= -.16768892E+03  d E =-.174383E-20

BSbF6, as DFT relaxed it:
P21/c; a 7.654, b 6.147, c 8.384, α 90.0, β 96.3, γ 90.0
B 4e 0.365 0.216 0.555
Sb 4e 0.185 0.799 0.293
F 4e 0.028 0.486 0.263
F 4e 0.532 0.272 0.516
F 4e 0.091 0.772 0.499
F 4e 0.379 0.072 0.682
F 4e 0.268 0.399 0.585
F 4e 0.273 0.114 0.413
B has 4 F at 1.38–1.46 Å; Sb has 4 F at 1.95–2.27 Å.

The relaxation of BSbF6 on the coarser k-mesh, printed by the script:
step   energy/eV  volume/Å³  force/(eV/Å)  pressure/GPa  cycles
   1  -286.57501    410.446        0.7158         1.513      10
   2  -286.59998    402.288        0.7355         1.994      13
   3  -286.68859    397.299        0.2315         0.355      14
   4  -286.70851    394.683        0.0895         0.224      12
   5  -286.71339    392.919        0.1413        -0.559      14
   6  -286.71983    392.577        0.0511        -0.175      13
   7  -286.72031    392.098        0.0099         0.014      12

VASP's OSZICAR for BSbF6, on the final 4×3×3 k-mesh:
       N       E                     dE             d eps       ncg     rms          rms(c)
DAV:   1    -0.286779831476E+03   -0.28678E+03   -0.60918E+00  9032   0.277E+01    0.239E+00
DAV:   2    -0.286713699122E+03    0.66132E-01   -0.66949E-01  9384   0.111E+01    0.109E+00
DAV:   3    -0.286713249500E+03    0.44962E-03   -0.15452E-01  9480   0.424E+00    0.659E-01
DAV:   4    -0.286713962323E+03   -0.71282E-03   -0.13951E-02  9408   0.140E+00    0.469E-01
DAV:   5    -0.286714290968E+03   -0.32864E-03   -0.42336E-03  9480   0.103E+00    0.151E-01
DAV:   6    -0.286713847692E+03    0.44328E-03   -0.18795E-03  9232   0.694E-01    0.468E-02
DAV:   7    -0.286713822407E+03    0.25285E-04   -0.23710E-04  8960   0.103E-01    0.304E-02
DAV:   8    -0.286713796686E+03    0.25721E-04   -0.14964E-05  4248   0.683E-02    0.159E-02
DAV:   9    -0.286713768713E+03    0.27973E-04   -0.11203E-05  3912   0.781E-02    0.429E-03
DAV:  10    -0.286713768748E+03   -0.35496E-07   -0.67553E-06  3720   0.495E-02
   1 F= -.28671377E+03 E0= -.28671377E+03  d E =-.154794E-23

NaB3F10, as DFT relaxed it:
P21/c; a 7.793, b 10.860, c 8.626, α 90.0, β 110.7, γ 90.0
Na 4e 0.753 0.885 0.752
B 4e 0.879 0.905 0.187
B 4e 0.253 0.747 0.482
B 4e 0.596 0.612 0.813
F 4e 0.559 0.782 0.218
F 4e 0.014 0.509 0.727
F 4e 0.318 0.690 0.381
F 4e 0.783 0.605 0.521
F 4e 0.158 0.816 0.056
F 4e 0.934 0.707 0.763
F 4e 0.742 0.957 0.264
F 4e 0.280 0.865 0.508
F 4e 0.676 0.635 0.978
F 4e 0.549 0.033 0.728
Na has 6 F at 2.22–2.37 Å; B has 3 or 4 F at 1.31–1.55 Å.

The relaxation of NaB3F10 on the coarser k-mesh, printed by the script:
step   energy/eV  volume/Å³  force/(eV/Å)  pressure/GPa  cycles
   1  -385.92016    703.657        0.3209         0.614       8
   2  -385.95558    689.677        0.3276         1.032      11
   3  -386.00857    681.266        0.0349         0.019      10
   4  -386.00197    681.943        0.1028        -0.171      11
   5   -386.0149    682.681        0.0181        -0.019      10

VASP's OSZICAR for NaB3F10, on the final 3×3×2 k-mesh:
       N       E                     dE             d eps       ncg     rms          rms(c)
DAV:   1    -0.386069134640E+03   -0.38607E+03   -0.86250E+00  6060   0.195E+01    0.214E+00
DAV:   2    -0.386016843272E+03    0.52291E-01   -0.39697E-01  7305   0.416E+00    0.114E+00
DAV:   3    -0.386018161182E+03   -0.13179E-02   -0.10840E-01  7350   0.140E+00    0.470E-01
DAV:   4    -0.386017642694E+03    0.51849E-03   -0.68972E-03  7425   0.664E-01    0.237E-01
DAV:   5    -0.386017835682E+03   -0.19299E-03   -0.28438E-03  7470   0.327E-01    0.643E-02
DAV:   6    -0.386017785067E+03    0.50615E-04   -0.22035E-04  7395   0.134E-01    0.307E-02
DAV:   7    -0.386017767337E+03    0.17730E-04   -0.11038E-04  6705   0.661E-02    0.110E-02
DAV:   8    -0.386017765017E+03    0.23205E-05   -0.16279E-05  3810   0.332E-02
   1 F= -.38601777E+03 E0= -.38601777E+03  d E =-.185662E-20

B2SbF9, as DFT relaxed it:
P-1; a 4.893, b 6.373, c 9.919, α 97.7, β 93.6, γ 108.7
B 2i 0.693 0.313 0.114
B 2i 0.843 0.737 0.559
Sb 2i 0.586 0.809 0.251
F 2i 0.544 0.090 0.133
F 2i 0.019 0.626 0.853
F 2i 0.246 0.479 0.419
F 2i 0.667 0.857 0.597
F 2i 0.135 0.852 0.624
F 2i 0.379 0.667 0.022
F 2i 0.130 0.261 0.588
F 2i 0.926 0.852 0.163
F 2i 0.432 0.550 0.799
B has 4 F at 1.34–1.47 Å; Sb has 3 F at 1.89–2.24 Å.

The relaxation of B2SbF9 on the coarser k-mesh, printed by the script:
step   energy/eV  volume/Å³  force/(eV/Å)  pressure/GPa  cycles
   1  -198.77004     294.02        0.6762         1.528       9
   2  -198.77958    288.177        0.6983         1.992      11
   3  -198.81024    289.544        0.1223        -0.457      12
   4  -198.81741     290.06        0.1524        -0.258      12
   5  -198.82498    289.281        0.0347         0.064      11
   6  -198.82502    287.876        0.0483         0.041      11
   7  -198.82578    288.536         0.011          0.07      13

VASP's OSZICAR for B2SbF9, on the final 5×4×3 k-mesh:
       N       E                     dE             d eps       ncg     rms          rms(c)
DAV:   1    -0.198904173539E+03   -0.19890E+03   -0.48139E+00 13380   0.240E+01    0.214E+00
DAV:   2    -0.198825226460E+03    0.78947E-01   -0.32335E-01 13692   0.765E+00    0.908E-01
DAV:   3    -0.198825882945E+03   -0.65648E-03   -0.85322E-02 13836   0.228E+00    0.531E-01
DAV:   4    -0.198826425774E+03   -0.54283E-03   -0.61988E-03 13876   0.101E+00    0.287E-01
DAV:   5    -0.198826325707E+03    0.10007E-03   -0.17391E-03 13444   0.497E-01    0.605E-02
DAV:   6    -0.198826258764E+03    0.66943E-04   -0.27785E-04 13212   0.202E-01    0.239E-02
DAV:   7    -0.198826233292E+03    0.25471E-04   -0.55163E-05  9420   0.587E-02    0.135E-02
DAV:   8    -0.198826223955E+03    0.93369E-05   -0.53200E-06  5852   0.479E-02    0.592E-03
DAV:   9    -0.198826222248E+03    0.17071E-05   -0.49626E-06  5556   0.469E-02
   1 F= -.19882622E+03 E0= -.19882622E+03  d E =-.264574E-20

NaB2SbF10, as DFT relaxed it:
P-1; a 6.584, b 6.732, c 8.080, α 91.9, β 98.3, γ 103.1
Na 2i 0.258 0.620 0.928
B 2i 0.292 0.331 0.264
B 2i 0.653 0.882 0.220
Sb 2i 0.859 0.251 0.609
F 2i 0.825 0.636 0.884
F 2i 0.183 0.174 0.345
F 2i 0.132 0.755 0.154
F 2i 0.918 0.496 0.340
F 2i 0.432 0.301 0.875
F 2i 0.519 0.919 0.331
F 2i 0.155 0.136 0.672
F 2i 0.674 0.478 0.622
F 2i 0.707 0.043 0.122
F 2i 0.489 0.310 0.247
Na has 7 F at 2.28–2.70 Å; B has 4 F at 1.37–1.51 Å; Sb has 4 F at 1.91–2.26 Å.

The relaxation of NaB2SbF10 on the coarser k-mesh, printed by the script:
step   energy/eV  volume/Å³  force/(eV/Å)  pressure/GPa  cycles
   1  -225.02218    353.224        0.7846         1.162       9
   2  -225.03832    346.205        0.8056         1.642      11
   3  -225.08827    344.103        0.1175         0.095      12
   4  -225.09003    344.538        0.0512        -0.025      15
   5  -225.09148    344.356        0.0141         0.015      13

VASP's OSZICAR for NaB2SbF10, on the final 4×4×3 k-mesh:
       N       E                     dE             d eps       ncg     rms          rms(c)
DAV:   1    -0.225237322114E+03   -0.22524E+03   -0.54868E+00 13336   0.250E+01    0.283E+00
DAV:   2    -0.225088218534E+03    0.14910E+00   -0.63959E-01 13496   0.124E+01    0.971E-01
DAV:   3    -0.225090519163E+03   -0.23006E-02   -0.14138E-01 13696   0.299E+00    0.641E-01
DAV:   4    -0.225091248781E+03   -0.72962E-03   -0.12025E-02 13600   0.142E+00    0.371E-01
DAV:   5    -0.225091056307E+03    0.19247E-03   -0.39271E-03 13112   0.809E-01    0.982E-02
DAV:   6    -0.225090868123E+03    0.18818E-03   -0.97351E-04 13712   0.456E-01    0.362E-02
DAV:   7    -0.225090809935E+03    0.58188E-04   -0.11395E-04 11296   0.954E-02    0.208E-02
DAV:   8    -0.225090771258E+03    0.38677E-04   -0.21053E-05  6208   0.725E-02    0.709E-03
DAV:   9    -0.225090770408E+03    0.84996E-06   -0.15508E-05  5992   0.601E-02
   1 F= -.22509077E+03 E0= -.22509077E+03  d E =-.450947E-28

B3SbF12, as DFT relaxed it:
P1; a 6.605, b 7.827, c 7.982, α 90.0, β 90.0, γ 81.2
B 0.099 0.080 0.109
B 0.950 0.970 0.609
B 0.547 0.414 0.060
B 0.029 0.426 0.400
B 0.500 0.636 0.560
B 0.017 0.624 0.900
Sb 0.427 0.092 0.727
Sb 0.622 0.958 0.227
F 0.366 0.367 0.030
F 0.875 0.363 0.468
F 0.828 0.687 0.945
F 0.345 0.693 0.461
F 0.218 0.364 0.446
F 0.701 0.357 0.961
F 0.568 0.023 0.983
F 0.942 0.973 0.120
F 0.105 0.077 0.620
F 0.014 0.810 0.674
F 0.431 0.848 0.749
F 0.480 0.027 0.483
F 0.048 0.490 0.798
F 0.172 0.685 0.968
F 0.484 0.514 0.672
F 0.680 0.683 0.530
F 0.996 0.560 0.298
F 0.270 0.994 0.204
F 0.563 0.535 0.172
F 0.616 0.201 0.249
F 0.153 0.086 0.941
F 0.778 0.055 0.704
F 0.034 0.239 0.174
F 0.896 0.964 0.441
B has 3 or 4 F at 1.31–1.44 Å; Sb has 3 F at 1.91–2.28 Å.

The relaxation of B3SbF12 on the coarser k-mesh, printed by the script:
step   energy/eV  volume/Å³  force/(eV/Å)  pressure/GPa  cycles
   1  -253.87515    436.786        0.7636         0.934      11
   2  -253.89997      428.1        0.7979         1.237      12
   3  -253.95457    419.089        0.5288         0.854      11
   4   -253.9783    413.291        0.2089         -0.39      12
   5  -253.97554    408.857        0.2637        -0.544      12
   6  -253.99123    407.755        0.1203         0.107      12
   7   -253.9953    407.526        0.1066         0.049      11
   8   -253.9978    409.631        0.1106        -0.203      12
   9  -253.99925    409.153        0.1105        -0.133      18
  10  -254.00076    407.695        0.0429         0.053      10
  11  -254.00038    408.542        0.0852         0.014      12
  12  -254.00166    409.949         0.033        -0.351      11
  13  -254.00115    406.886        0.0845        -0.028      11
  14  -254.00216    407.756        0.0285        -0.096      16

VASP's OSZICAR for B3SbF12, on the final 4×3×3 k-mesh:
       N       E                     dE             d eps       ncg     rms          rms(c)
DAV:   1    -0.254136513828E+03   -0.25414E+03   -0.61692E+00 10392   0.231E+01    0.258E+00
DAV:   2    -0.254000227323E+03    0.13629E+00   -0.51559E-01 10672   0.841E+00    0.103E+00
DAV:   3    -0.254002232780E+03   -0.20055E-02   -0.12373E-01 10584   0.252E+00    0.616E-01
DAV:   4    -0.254003537479E+03   -0.13047E-02   -0.11986E-02 11024   0.130E+00    0.302E-01
DAV:   5    -0.254003561642E+03   -0.24163E-04   -0.31741E-03 10576   0.596E-01    0.825E-02
DAV:   6    -0.254003478914E+03    0.82728E-04   -0.48235E-04 11080   0.237E-01    0.316E-02
DAV:   7    -0.254003460399E+03    0.18515E-04   -0.33979E-05  6168   0.526E-02    0.138E-02
DAV:   8    -0.254003448030E+03    0.12370E-04   -0.91854E-06  4984   0.553E-02    0.352E-03
DAV:   9    -0.254003446417E+03    0.16127E-05   -0.40815E-06  4304   0.396E-02
   1 F= -.25400345E+03 E0= -.25400345E+03  d E =-.107662E-27
